# The filling of voids for S2: MnSnOF6

Its self-consistent runs, the preliminary ones and those for corrections included. Energies and band edges depend on the cutoff and k-points, and different programs and functionals share no zero
| Program | Functional | Cutoff (eV) | Cell | Å³/atom | k-points | Energy (eV) | Pressure (GPa) | Largest force (eV/Å) |
| --- | --- | --- | --- | --- | --- | --- | --- | --- |
| VASP | r2scan+rvv10 (spin) | 600 | Mn2Sn2O2F12 | 13.985 | 8 | −171.02176 | 0.050 | 0.0309 |
| VASP | r2scan+rvv10 (spin) | 500 | Mn2Sn2O2F12Li1 | 12.710 | 13 | −177.80557 |  | 0.9718 |
| VASP | r2scan+rvv10 (spin) | 600 | Mn2Sn2O2F12Li1 | 12.612 | 13 | −177.88665 | −0.083 | 0.0206 |
| VASP | r2scan+rvv10 (spin) | 600 | Mn2Sn2O2F12Li1 | 12.612 | 68 | −177.88650 | −0.037 | 0.0245 |
| VASP | r2scan+rvv10 (spin) | 500 | Mn2Sn2O2F12Li1 | 12.886 | 13 | −177.76605 |  | 1.5114 |
| VASP | r2scan+rvv10 (spin) | 600 | Mn2Sn2O2F12Li1 | 12.672 | 13 | −177.85338 | 0.057 | 0.0283 |
| VASP | r2scan+rvv10 (spin) | 600 | Mn2Sn2O2F12Li1 | 12.672 | 52 | −177.85381 | 0.085 | 0.0274 |
| VASP | r2scan+rvv10 (spin) | 500 | Mn2Sn2O2F12Li1 | 12.672 | 13 | −177.85347 |  | 0.0410 |
| VASP | r2scan+rvv10 (spin) | 600 | Mn2Sn2O2F12Li1 | 12.693 | 21 | −177.85394 | −0.022 | 0.0089 |
| VASP | r2scan+rvv10 (spin) | 600 | Mn2Sn2O2F12Li1 | 12.693 | 52 | −177.85402 | −0.009 | 0.0092 |
| VASP | r2scan+rvv10 (spin) | 500 | Mn2Sn2O2F12Li1 | 12.693 | 21 | −177.85862 |  | 0.0501 |
| VASP | r2scan+rvv10 (spin) | 500 | Mn2Sn2O2F12Li1 | 12.693 | 21 | −177.85617 |  | 0.0425 |
| VASP | r2scan+rvv10 (spin) | 500 | Mn4Sn4O4F24Li2 | 12.693 | 11 | −355.57419 |  | 0.3747 |
| VASP | r2scan+rvv10 (spin) | 500 | Mn2Sn2O2F12Li1 | 12.693 | 22 | −177.85547 |  | 0.0380 |
| VASP | r2scan+rvv10 (spin) | 500 | Mn4Sn4O4F24Li2 | 12.693 | 12 | −355.73384 |  | 0.0257 |
| VASP | r2scan+rvv10 (spin) | 500 | Mn2Sn2O2F12Li1 | 12.693 | 22 | −177.85487 |  | 0.0422 |
| VASP | r2scan+rvv10 (spin) | 500 | Mn4Sn4O4F24Li2 | 12.693 | 11 | −355.71590 |  | 0.0492 |
| VASP | r2scan+rvv10 (spin) | 500 | Mn4Sn4O4F24Li2 | 12.693 | 11 | −355.71601 |  | 0.0508 |
| VASP | r2scan+rvv10 (spin) | 500 | Mn4Sn4O4F24Li2 | 12.693 | 11 | −355.73965 |  | 0.0355 |
| VASP | r2scan+rvv10 (spin) | 500 | Mn4Sn4O4F24Li2 | 12.693 | 11 | −355.74009 |  | 0.0362 |
| VASP | r2scan+rvv10 (spin) | 500 | Mn4Sn4O4F24Li2 | 12.693 | 12 | −355.73194 |  | 0.0253 |
| VASP | r2scan+rvv10 (spin) | 500 | Mn4Sn4O4F24Li2 | 12.693 | 11 | −355.55944 |  | 0.3756 |
| VASP | r2scan+rvv10 (spin) | 500 | Mn2Sn2O2F12Li1 | 12.693 | 22 | −177.85493 |  | 0.0428 |
| VASP | r2scan+rvv10 (spin) | 500 | Mn4Sn4O4F24Li2 | 12.693 | 11 | −355.56998 |  | 0.3727 |
| VASP | r2scan+rvv10 (spin) | 600 | Mn2Sn2O2F12Li1 | 12.693 | 46 | −177.85398 | −0.005 | 0.0095 |
| VASP | r2scan+rvv10 (spin) | 600 | Mn4Sn4O4F24Li2 | 12.693 | 28 | −355.71804 | 0.003 | 0.0240 |
| VASP | r2scan+rvv10 (spin) | 600 | Mn4Sn4O4F24Li2 | 12.693 | 26 | −355.71738 | −0.014 | 0.0260 |
| VASP | r2scan+rvv10 (spin) | 600 | Mn4Sn4O4F24Li2 | 12.693 | 26 | −355.71812 | −0.009 | 0.0236 |
| VASP | r2scan+rvv10 (spin) | 600 | Mn4Sn4O4F24Li2 | 12.693 | 28 | −355.71721 | −0.026 | 0.0240 |
| VASP | r2scan+rvv10 (spin) | 500 | Mn2F6 | 13.668 | 17 | −71.84267 |  | 0.0373 |
| VASP | r2scan+rvv10 (spin) | 600 | Mn2F6 | 12.474 | 24 | −71.87830 | 0.064 | 0.0153 |
| VASP | r2scan+rvv10 (spin) | 600 | Mn2F6 | 12.378 | 17 | −71.90094 | −0.024 | 0.0120 |
| VASP | r2scan+rvv10 (spin) | 600 | Mn2F6 | 12.378 | 68 | −71.89097 | 0.122 | 0.0817 |
| VASP | r2scan+rvv10 (spin) | 500 | Mn2F6 | 12.378 | 44 | −71.58267 |  | 1.0577 |
| VASP | r2scan+rvv10 (spin) | 500 | Mn2F6 | 12.378 | 44 | −71.88556 |  | 0.0838 |
| VASP | r2scan+rvv10 (spin) | 500 | Mn4F12 | 12.378 | 26 | −143.61749 |  | 0.4294 |
| VASP | r2scan+rvv10 (spin) | 500 | Mn4F12 | 12.378 | 26 | −143.23632 |  | 0.9009 |
| VASP | r2scan+rvv10 (spin) | 500 | Mn4F12 | 12.378 | 25 | −143.51245 |  | 0.4995 |
| VASP | r2scan+rvv10 (spin) | 500 | Mn2F6 | 12.378 | 46 | −71.87710 |  | 0.0594 |
| VASP | r2scan+rvv10 (spin) | 500 | Mn4F12 | 12.378 | 25 | −143.51785 |  | 0.5376 |
| VASP | r2scan+rvv10 (spin) | 500 | Mn2F6 | 12.378 | 46 | −71.87852 |  | 0.0607 |
| VASP | r2scan+rvv10 (spin) | 600 | Mn2F6 | 11.723 | 17 | −71.80480 | −0.010 | 0.0059 |
| VASP | r2scan+rvv10 (spin) | 600 | Mn2F6 | 12.378 | 150 | −71.89232 | 0.125 | 0.0358 |
| VASP | r2scan+rvv10 (spin) | 500 | Sn1F4 | 13.964 | 12 | −48.78320 |  | 0.0915 |
| VASP | r2scan+rvv10 | 600 | Sn1F4 | 12.741 | 12 | −48.84152 | 0.054 | 0.0198 |
| VASP | r2scan+rvv10 | 600 | Sn1F4 | 12.714 | 12 | −48.84157 | 0.004 | 0.0015 |
| VASP | r2scan+rvv10 | 600 | Sn1F4 | 12.714 | 38 | −48.84149 | −0.035 | 0.0012 |
| VASP | r2scan+rvv10 (spin) | 500 | Mn2O4 | 9.216 | 24 | −67.52365 |  | 0.0808 |
| VASP | r2scan+rvv10 (spin) | 600 | Mn2O4 | 9.145 | 24 | −67.55967 | 0.190 | 0.0027 |
| VASP | r2scan+rvv10 (spin) | 600 | Mn2O4 | 9.145 | 84 | −67.56318 | 0.190 | 0.0009 |
| VASP | r2scan+rvv10 | 500 | Mn2O4 | 9.145 | 36 | −64.30268 |  | 0.3755 |
| VASP | r2scan+rvv10 (spin) | 500 | Mn2O4 | 9.145 | 36 | −67.52875 |  | 0.0042 |
| VASP | r2scan+rvv10 (spin) | 500 | Mn2O4 | 9.145 | 36 | −67.63208 |  | 0.0850 |
| VASP | r2scan+rvv10 (spin) | 500 | Mn4O8 | 9.145 | 20 | −135.22481 |  | 0.2876 |
| VASP | r2scan+rvv10 (spin) | 500 | Mn2O4 | 9.145 | 40 | −67.52808 |  | 0.0040 |
| VASP | r2scan+rvv10 (spin) | 500 | Mn4O8 | 9.145 | 30 | −135.19733 |  | 0.1274 |
| VASP | r2scan+rvv10 (spin) | 500 | Mn2O4 | 9.145 | 39 | −67.52843 |  | 0.0042 |
| VASP | r2scan+rvv10 (spin) | 500 | Mn4O8 | 9.145 | 26 | −135.25944 |  | 0.0904 |
| VASP | r2scan+rvv10 (spin) | 500 | Mn4O8 | 9.145 | 36 | −135.24292 |  | 0.0985 |
| VASP | r2scan+rvv10 (spin) | 500 | Mn2O4 | 9.145 | 46 | −67.52791 |  | 0.0040 |
| VASP | r2scan+rvv10 (spin) | 600 | Mn4O8 | 9.107 | 8 | −135.30202 | 0.198 | 0.0148 |
| VASP | r2scan+rvv10 (spin) | 600 | Mn2O4 | 9.145 | 84 | −67.66625 | −1.633 | 0.0807 |
| VASP | r2scan+rvv10 (spin) | 500 | Li2Sn1F6 | 10.607 | 13 | −76.54792 |  | 0.0516 |
| VASP | r2scan+rvv10 | 600 | Li2Sn1F6 | 10.466 | 13 | −76.54619 | 0.006 | 0.0014 |
| VASP | r2scan+rvv10 | 600 | Li2Sn1F6 | 10.466 | 37 | −76.54630 | −0.256 | 0.0013 |
| VASP | r2scan+rvv10 (spin) | 600 | Mn2Sn2O2F12Li1 | 12.693 | 52 | −177.85401 | −0.037 | 0.0143 |
